# Powder patterns and thermal motion: Cs6KTlZn6Au4Cl24, polymorph S8

DFT here is VASP in r²SCAN+rVV10.

The nominal charges in Cs6KTlZn6Au4Cl24 are Cs +1, K +1, Tl +1, Zn +2, Au +1 and Cl -1.

Conventional cell of polymorph S8 at 300 K, from DFT's static cell and the learned potential's expansion by zero-point and thermal motion together
| Space group | a (Å) | b | c | α (°) | β | γ |
| --- | --- | --- | --- | --- | --- | --- |
| P1 | 9.703 | 10.018 | 13.888 | 81.8 | 77.1 | 90.6 |

Its highest X-ray peaks from 2θ = 3.1° to 70°, simulated for a wavelength of 1.5406 Å and lines 0.12° wide, each given by the reflection that adds the most at its top, and how far the learned potential's own cell would shift that
| h k l | d (Å) | 2θ (°) | Peak's height (highest = 100) | Shift in 2θ (°) |
| --- | --- | --- | --- | --- |
| 0 0 1 | 13.386 | 6.60 | 100 | −0.02 |
| −1 1 2 | 4.688 | 18.92 | 59 | 0.02 |
| 2 1 2 | 4.071 | 21.81 | 61 | −0.01 |
| 0 3 2 | 3.153 | 28.28 | 62 | 0.01 |
| 3 1 1 | 3.066 | 29.10 | 54 | −0.05 |
| 1 2 4 | 3.004 | 29.72 | 65 | 0.04 |

Mean square displacements in S8 at 300 K, in the learned potential (Å²)
| Cl | K | Zn | Cs | Au | Tl |
| --- | --- | --- | --- | --- | --- |
| 0.0509 | 0.0633 | 0.0382 | 0.0515 | 0.0462 | 0.0587 |

Limits and warnings
Texture, absorption, anomalous scattering and diffuse scattering are left out.
With the force constants interpolated between the supercell's own wave vectors, S8 has imaginary modes down to 0.01i THz, which are left out of any sum that meets them. They may be artefacts of that interpolation.
In S8 66% of the rms force at 600 K isn't harmonic, so its values at that temperature and above are rough.
For K in S8 57% of the rms force isn't harmonic at 300 K, so that element's motion is rough from there.
No separate long-range electric term is added to the phonons, so the splitting of longitudinal from transverse optical modes is missing at Γ and rough near it.


The expansion behind the warm cell proved to hang on the size of the strains used to find it, so that cell and its lines' angles
  are rough.